# A search for the first reaction for S81: NaB4SbF16

Its self-consistent runs, the preliminary ones and those for corrections included. Energies and band edges depend on the cutoff and k-points, and different programs and functionals share no zero
| Program | Functional | Cutoff (eV) | Cell | Å³/atom | k-points | Energy (eV) | Pressure (GPa) | Largest force (eV/Å) |
| --- | --- | --- | --- | --- | --- | --- | --- | --- |
| VASP | r2scan+rvv10 (spin) | 500 | B8F24 | 14.537 | 7 | −221.83633 |  | 0.0728 |
| VASP | r2scan+rvv10 | 600 | B8F24 | 12.457 | 6 | −222.03470 | −0.070 | 0.0394 |
| VASP | r2scan+rvv10 | 600 | B8F24 | 12.511 | 6 | −222.03793 | −0.019 | 0.0067 |
| VASP | r2scan+rvv10 | 600 | B8F24 | 12.511 | 24 | −222.03755 | −0.079 | 0.0065 |
| VASP | r2scan+rvv10 (spin) | 500 | Sb2F6 | 16.070 | 14 | −87.51770 |  | 0.1624 |
| VASP | r2scan+rvv10 | 600 | Sb2F6 | 15.511 | 12 | −87.50099 | 0.106 | 0.0139 |
| VASP | r2scan+rvv10 | 600 | Sb2F6 | 15.511 | 40 | −87.50166 | 0.017 | 0.0180 |
| VASP | r2scan+rvv10 (spin) | 500 | Na2B2F8 | 11.601 | 12 | −81.97825 |  | 0.0937 |
| VASP | r2scan+rvv10 | 600 | Na2B2F8 | 11.127 | 12 | −81.98773 | 0.112 | 0.0082 |
| VASP | r2scan+rvv10 | 600 | Na2B2F8 | 11.127 | 36 | −81.98733 | 0.221 | 0.0091 |
| VASP | r2scan+rvv10 | 600 | O1H2 | 650.000 | 1 | −15.06425 | −0.002 | 0.0013 |
| VASP | r2scan+rvv10 | 600 | O1H2 | 650.000 | 1 | −15.06426 | −0.002 | 0.0012 |
| VASP | r2scan+rvv10 (spin) | 500 | H24O12 | 7.553 | 6 | −189.25167 |  | 0.1471 |
| VASP | r2scan+rvv10 | 600 | H24O12 | 7.623 | 6 | −189.36414 | 0.038 | 0.0126 |
| VASP | r2scan+rvv10 | 600 | H24O12 | 7.623 | 16 | −189.36403 | −0.232 | 0.0126 |
| VASP | r2scan+rvv10 (spin) | 500 | H24O12 | 7.799 | 6 | −189.14530 |  | 0.1302 |
| VASP | r2scan+rvv10 | 600 | H24O12 | 7.701 | 6 | −189.29033 | 0.054 | 0.0072 |
| VASP | r2scan+rvv10 | 600 | H24O12 | 7.701 | 18 | −189.29000 | −0.189 | 0.0077 |
| VASP | r2scan+rvv10 (spin) | 500 | H8O4 | 6.227 | 12 | −63.04217 |  | 0.1829 |
| VASP | r2scan+rvv10 | 600 | H8O4 | 6.065 | 12 | −63.09342 | 0.128 | 0.0228 |
| VASP | r2scan+rvv10 | 600 | H8O4 | 6.065 | 40 | −63.09322 | −0.156 | 0.0229 |
| VASP | r2scan+rvv10 (spin) | 500 | B4H8O4F12 | 11.009 | 8 | −176.22468 |  | 0.2126 |
| VASP | r2scan+rvv10 | 600 | B4H8O4F12 | 9.201 | 6 | −176.57836 | −0.110 | 0.0320 |
| VASP | r2scan+rvv10 | 600 | B4H8O4F12 | 9.197 | 7 | −176.58002 | 0.044 | 0.0063 |
| VASP | r2scan+rvv10 | 600 | B4H8O4F12 | 9.197 | 30 | −176.57972 | −0.071 | 0.0061 |
| VASP | r2scan+rvv10 (spin) | 500 | B8F24 | 14.555 | 10 | −221.77571 |  | 0.0867 |
| VASP | r2scan+rvv10 | 600 | B8F24 | 12.459 | 7 | −222.02312 | 0.065 | 0.0404 |
| VASP | r2scan+rvv10 | 600 | B8F24 | 12.551 | 7 | −222.02637 | −0.015 | 0.0100 |
| VASP | r2scan+rvv10 | 600 | B8F24 | 12.551 | 29 | −222.02600 | −0.072 | 0.0094 |
